# Thermal expansion and heat capacity: Eu3Nb4CrO16, polymorph S4

The nominal charges in Eu3Nb4CrO16 are Eu +3, Nb +5, Cr +3 and O -2.

Thermal expansion and heat capacity of polymorph S4, from harmonic phonons in the learned potential
| At 300 K | Value | Error bar | The bar covers |
| --- | --- | --- | --- |
| Volume expansion, first order (10⁻⁶/K) | 18.1 | ±1.9 | supercell, mesh and strain; the two theories |
| Volume expansion, quasi-harmonic over volume (10⁻⁶/K) | 20.0 | ±1.9 | the two theories; the fit's range |
| Grüneisen parameter, αBV/Cv | 1.17 | ±0.12 | supercell, mesh and strain; the two theories |
| Cp (J/(K mol of atoms)) | 18.89 | ±0.02 | supercell, mesh and strain; the expansion's bar |
| Vibrational entropy (J/(K mol of atoms)) | 18.43 | ±0.01 | supercell, mesh and strain |
| Static bulk modulus (GPa) | 165.5 | ±0.1 | supercell, mesh and strain |
| Bulk modulus, quasi-harmonic over volume (GPa) | 156.3 | ±1.2 | the fit's range |
| Cp (J/(g K)) | 0.399 | ±0.001 | supercell, mesh and strain; the expansion's bar |
| Debye temperature of the hot limit, from the mean square frequency (K) | 794 | not calculated | nothing |

Linear expansion of S4 at 300 K, to first order (10⁻⁶/K)
| Run | Along a | Along b | Along c | Least principal value | Middle | Greatest |
| --- | --- | --- | --- | --- | --- | --- |
| Main | 3.7 | 8.2 | 6.3 | 2.9 | 7.0 | 8.2 |
| Repeated with other settings | 3.6 | 8.3 | 6.3 | 2.9 | 7.0 | 8.3 |

Against temperature
| T (K) | Volume expansion, first order (10⁻⁶/K) | Volume expansion, quasi-harmonic over volume (10⁻⁶/K) | Cp, first order (J/(g K)) | Bulk modulus, quasi-harmonic over volume (GPa) |
| --- | --- | --- | --- | --- |
| 100 | 7.5 | 8.2 | 0.153 | 161.5 |
| 200 | 14.5 | 15.7 | 0.312 | 159.1 |
| 300 | 18.1 | 20.0 | 0.399 | 156.3 |
| 400 | 20.0 | 22.5 | 0.447 | 153.3 |
| 600 | 21.7 | 25.7 | 0.493 | 147.0 |
| 900 | 22.6 | 29.1 | 0.520 | 137.3 |

Sources of the error bar on the first-order volume expansion of S4, added in quadrature
| Source | Arithmetic | Change (10⁻⁶/K) |
| --- | --- | --- |
| supercell, mesh and strain | 18.24 − 18.12 | 0.12 |
| the two theories | 19.98 − 18.12 | 1.86 |

Limits and warnings
No bar covers anharmonicity beyond the quasi-harmonic level or the functional's error.
The potential has no spins, so magnetic order, its heat capacity and its coupling to the lattice are left out.
No separate long-range electric term is added to the phonons, so the splitting of longitudinal from transverse optical modes is missing at Γ and rough near it.
Values above room temperature assume that the phase survives. The electrons' heat capacity is left out.

Wall time and hardware
The relaxation and the phonons at rest, under strain and at each volume, with their tests, in the learned potential, for S4 (48 atoms in the cell): 40 s on one H100 and 20 CPU cores, both shared with up to five other calculations.
